# Carrier masses: Mg5Zn4O2F14, polymorph S87

The nominal charges in Mg5Zn4O2F14 are Mg +2, Zn +2, O -2 and F -1.

Band edges (VASP, r²SCAN without spin–orbit coupling; interpolated by BoltzTraP2)
| State | Share that it stands for at 300 K | k-points | Valence top (eV) | Conduction bottom (eV) | Gap (eV) | Fit's miss at held-out points (meV) |
| --- | --- | --- | --- | --- | --- | --- |
| S87 | 1.00 | 149 | 1.832 | 4.345 | 2.514 | 0.1 |

Effective masses at 300 K and a net doping of 10¹⁷ per cm³, in mₑ (BoltzTraP2; the conductivity mass is the harmonic mean of three perpendicular axes; k and [u v w], a lattice direction within 8°, refer to the cell that was run, which may be oblique and unlike the conventional one, and directions in round brackets are Cartesian in its frame; ± is the largest change with a tenth of the k-points left out)
| State | Carriers | Edge's character in the run that relaxed the cell | Edge at k | Valleys there, with spin | Band's width (eV) | Conductivity mass | Lightest | Heaviest | Density-of-states mass |
| --- | --- | --- | --- | --- | --- | --- | --- | --- | --- |
| S87 | holes | O p 62%, Zn d 33% | (0, 0, 0.5) | 2 | 0.94 | 1.37 ± 0.01 | 0.54 along [1 0 0] | over 30 along [0 0 1] | 1.9 |
| S87 | electrons | Zn s 54%, O s 19%, F p 11% | (0, 0, 0) | 2 | 4.19 | 0.630 ± 0.001 | 0.40 along [1 0 0] | over 30 along [0 0 1] | 0.92 |

The undoped crystal, with the gap for atoms at rest widened by 4.21 eV, as the dielectric-dependent hybrid of r²SCAN widens it
| State | T (K) | Gap (eV) | N_c (per cm³) | N_v (per cm³) | Carriers of each kind (per cm³) |
| --- | --- | --- | --- | --- | --- |
| S87 | 300 | 6.72 | 2.2×10¹⁹ | 6.5×10¹⁹ | 1.3×10⁻³⁷ |
| S87 | 600 | 6.72 | 4.6×10¹⁹ | 1.4×10²⁰ | 4.6×10⁻⁹ |
| S87 | 900 | 6.72 | 7.1×10¹⁹ | 2.1×10²⁰ | 18 |

The doped crystal at 300 K with one time between collisions (none for a conductivity mass over 3, and no Hall factor across an axis with such a mass)
| State | Carriers | Hall factor at 10¹⁷, for a field along the lightest, middle and heaviest axes |
| --- | --- | --- |
| S87 | holes | none, none, 1.01 |
| S87 | electrons | none, none, 1.00 |

No mobility from the Boltzmann equation
For holes and electrons: It would need the static permittivity and the elastic constants of this cell from DFT.

Wall time and hardware
VASP, r²SCAN, the density and the bands at 149 k-points, with their fit; 50 atoms; 4934 s on 16 CPUs (AMD EPYC)
BoltzTraP2, four fits of the bands with their transport sums; 50 atoms; 9 s on 4 CPUs (AMD EPYC)
BoltzTraP2, one fit with the sums for the Hall factor; 50 atoms; 4 s on 16 CPUs (AMD EPYC)
